# Raman spectra of a single crystal: Mn2Si3S9O, polymorph F2

The nominal charges in Mn2Si3S9O are Mn +4, Si +4, S -2 and O -2.

Settings, polymorph F2 of Mn2Si3S9O
Our DFT code, 500 eV, 0 K, no spin–orbit coupling; structure and forces: r²SCAN+rVV10 with a Hubbard U of 3.3 eV on Mn; field response: HSE06
U of 3.3 eV on Mn: the same as in the magnetic calculations, where it is calculated by linear response
state that was run: F2-1
collinear spins, 0.0 μB in the cell: opposed moments (2 Mn up, 2 Mn down), reached from a parallel start; the lowest order of the magnetic calculations needs a larger cell
error bars cover: the k-mesh, where a test is given; never the functional's error or temperature
not calculated: resonance, line widths, longitudinal lines

Strongest Raman line of a single crystal in each geometry, polymorph F2 of Mn2Si3S9O (largest area = 100)
geometry  cm⁻¹   symmetry  area
xx        379.5  A         100.0
yy        470.2  A         63.6
zz        44.9   A         55.8
yz        55.5   A         12.2
xz        97.5   A         17.7
xy        97.5   A         14.8
change of strong lines' areas on another k-mesh: 4% at 380 cm⁻¹, 14% at 440 cm⁻¹ (not converged)
laser: 2.33 eV; gap on the k-mesh: 2.50 eV (direct 2.55 eV) in r²SCAN+rVV10+U, 3.15 eV in HSE06 on the mesh of the field's run
